# A search under pressure: La2GaCu10Si5Sb6

DFT here is VASP in r²SCAN+rVV10.

Ga4Cu9 at 5 GPa, as DFT relaxed it:
P-43m; a 8.521, b 8.521, c 8.521, α 90.0, β 90.0, γ 90.0
Ga 4e 0.378 0.378 0.622
Ga 12i 0.966 0.691 0.309
Cu 4e 0.670 0.670 0.330
Cu 4e 0.895 0.895 0.105
Cu 4e 0.174 0.174 0.826
Cu 6g 0.500 0.500 0.856
Cu 6f 0.000 0.000 0.355
Cu 12i 0.470 0.183 0.817
Ga has 9 or 11 neighbours at 2.41–2.75 Å; Cu has 11 to 13 neighbours at 2.41–2.75 Å.

VASP's OSZICAR for Ga4Cu9 at 5 GPa, and the stress from its OUTCAR, to which the script adds a correction for the finite basis (the Pulay stress):
       N       E                     dE             d eps       ncg     rms          rms(c)
DAV:   1    -0.561785037418E+03   -0.56179E+03   -0.15078E-04  7635   0.322E-02    0.748E-02
DAV:   2    -0.561785038787E+03   -0.13683E-05   -0.14619E-05  5685   0.249E-02    0.715E-02
DAV:   3    -0.561785044986E+03   -0.61998E-05   -0.43461E-06  5220   0.104E-02    0.622E-02
DAV:   4    -0.561785080885E+03   -0.35899E-04   -0.72148E-06  5085   0.195E-02    0.109E-02
DAV:   5    -0.561785082897E+03   -0.20115E-05   -0.22969E-06  4935   0.760E-03
   1 F= -.56178508E+03 E0= -.56177293E+03  d E =-.243148E-01
  in kB      36.52628    36.52628    36.52628     0.00000    -0.00000     0.00000
  external pressure =       36.53 kB  Pullay stress =        0.00 kB

Cu3Si at 5 GPa, as DFT relaxed it:
Pmmn (origin choice 1); a 4.048, b 5.070, c 4.356, α 90.0, β 90.0, γ 90.0
Si 2b 0.500 0.000 0.321
Cu 2a 0.000 0.000 0.656
Cu 4e 0.500 0.251 0.833
Cu has 12 neighbours at 2.47–2.57 Å; Si has 12 neighbours at 2.47–2.57 Å.

VASP's OSZICAR for Cu3Si at 5 GPa, and the stress from its OUTCAR, to which the script adds a correction for the finite basis (the Pulay stress):
       N       E                     dE             d eps       ncg     rms          rms(c)
DAV:   1    -0.815319279532E+02   -0.81532E+02   -0.27010E+00 13856   0.187E+01    0.708E+00
DAV:   2    -0.813588116331E+02    0.17312E+00   -0.25071E+00 12704   0.303E+01    0.398E+00
DAV:   3    -0.812594458853E+02    0.99366E-01   -0.51788E-01 12296   0.190E+01    0.165E+00
DAV:   4    -0.812517134800E+02    0.77324E-02   -0.72925E-02 12864   0.772E+00    0.956E-01
DAV:   5    -0.812537495509E+02   -0.20361E-02   -0.20307E-02 13824   0.119E+00    0.549E-01
DAV:   6    -0.812531042862E+02    0.64526E-03   -0.17119E-03 13056   0.122E+00    0.234E-01
DAV:   7    -0.812530973311E+02    0.69551E-05   -0.68739E-04 13824   0.229E-01    0.740E-02
DAV:   8    -0.812530972620E+02    0.69074E-07   -0.50538E-05 15876   0.629E-02    0.196E-02
DAV:   9    -0.812530972196E+02    0.42421E-07   -0.95411E-06  9944   0.416E-02
   1 F= -.81253097E+02 E0= -.81248002E+02  d E =-.101895E-01
  in kB      32.40858    32.27546    44.33456     0.00000     0.00000     0.00000
  external pressure =       36.34 kB  Pullay stress =        0.00 kB

Cu2Sb at 5 GPa, as DFT relaxed it:
P4/nmm (origin choice 1); a 3.920, b 3.920, c 5.958, α 90.0, β 90.0, γ 90.0
Cu 2a 0.500 0.500 0.000
Cu 2c 0.000 0.500 0.267
Sb 2c 0.000 0.500 0.699
Cu has 9 or 12 neighbours at 2.52–2.78 Å; Sb has 9 neighbours at 2.58–2.78 Å.

VASP's OSZICAR for Cu2Sb at 5 GPa, and the stress from its OUTCAR, to which the script adds a correction for the finite basis (the Pulay stress):
       N       E                     dE             d eps       ncg     rms          rms(c)
DAV:   1    -0.937866619174E+02   -0.93787E+02   -0.55590E+00 12176   0.542E+01    0.119E+01
DAV:   2    -0.931647182620E+02    0.62194E+00   -0.70371E+00 11072   0.649E+01    0.817E+00
DAV:   3    -0.926467430773E+02    0.51798E+00   -0.18448E+00 10296   0.396E+01    0.196E+00
DAV:   4    -0.926525166681E+02   -0.57736E-02   -0.50580E-01 10160   0.102E+01    0.147E+00
DAV:   5    -0.926628065533E+02   -0.10290E-01   -0.11293E-01  9352   0.355E+00    0.959E-01
DAV:   6    -0.926612405440E+02    0.15660E-02   -0.95676E-03 11144   0.232E+00    0.114E+00
DAV:   7    -0.926649625244E+02   -0.37220E-02   -0.20562E-02 11680   0.342E+00    0.178E+00
DAV:   8    -0.926633499364E+02    0.16126E-02   -0.51006E-03  9624   0.132E+00    0.152E+00
DAV:   9    -0.926627555221E+02    0.59441E-03   -0.74238E-04 10248   0.338E-01    0.135E+00
DAV:  10    -0.926623726544E+02    0.38287E-03   -0.95901E-05  9960   0.119E-01    0.121E+00
DAV:  11    -0.926621631711E+02    0.20948E-03   -0.43431E-05  9512   0.114E-01    0.113E+00
DAV:  12    -0.926611303144E+02    0.10329E-02   -0.13040E-03  7088   0.687E-01    0.514E-01
DAV:  13    -0.926610188631E+02    0.11145E-03   -0.50216E-04 11024   0.254E-01    0.337E-01
DAV:  14    -0.926610249481E+02   -0.60850E-05   -0.19342E-05  6456   0.485E-02    0.334E-01
DAV:  15    -0.926609927398E+02    0.32208E-04   -0.12165E-05  7096   0.607E-02    0.271E-01
DAV:  16    -0.926609232508E+02    0.69489E-04   -0.21413E-04  7520   0.279E-01    0.193E-02
DAV:  17    -0.926609311391E+02   -0.78883E-05   -0.69203E-05 10888   0.868E-02    0.570E-02
DAV:  18    -0.926609303930E+02    0.74611E-06   -0.34267E-06  4924   0.417E-02
   1 F= -.92660930E+02 E0= -.92658034E+02  d E =-.579220E-02
  in kB      41.92894    41.92894    45.74376     0.00000     0.00000     0.00000
  external pressure =       43.20 kB  Pullay stress =        0.00 kB

LaCuSb2 at 5 GPa, as DFT relaxed it:
P4/nmm (origin choice 1); a 4.290, b 4.290, c 10.148, α 90.0, β 90.0, γ 90.0
La 2c 0.500 0.000 0.749
Cu 2b 0.000 0.000 0.500
Sb 2a 0.000 0.000 0.000
Sb 2c 0.500 0.000 0.352
La has 16 neighbours at 3.20–4.29 Å; Cu has 12 neighbours at 2.62–3.31 Å; Sb has 8 neighbours at 2.62–3.33 Å.

VASP's OSZICAR for LaCuSb2 at 5 GPa, and the stress from its OUTCAR, to which the script adds a correction for the finite basis (the Pulay stress):
       N       E                     dE             d eps       ncg     rms          rms(c)
DAV:   1    -0.201397504316E+03   -0.20140E+03   -0.55346E+01 11856   0.835E+01    0.409E+01
DAV:   2    -0.248018387305E+03   -0.46621E+02   -0.54232E+02 11816   0.560E+02    0.260E+02
DAV:   3    -0.252072627957E+03   -0.40542E+01   -0.17293E+02 11880   0.169E+02    0.125E+02
DAV:   4    -0.197967477088E+03    0.54105E+02   -0.97848E+01 11296   0.125E+02    0.308E+01
DAV:   5    -0.194220792255E+03    0.37467E+01   -0.13692E+01 11880   0.452E+01    0.190E+01
DAV:   6    -0.191147698384E+03    0.30731E+01   -0.35004E+00 11840   0.219E+01    0.121E+01
DAV:   7    -0.188655606590E+03    0.24921E+01   -0.32333E+00 11820   0.196E+01    0.700E+00
DAV:   8    -0.187440699122E+03    0.12149E+01   -0.32377E+00 11872   0.196E+01    0.430E+00
DAV:   9    -0.187355184697E+03    0.85514E-01   -0.26570E+00 11864   0.171E+01    0.362E+00
DAV:  10    -0.187450815055E+03   -0.95630E-01   -0.91479E-01 11788   0.151E+01    0.320E+00
DAV:  11    -0.187474836554E+03   -0.24021E-01   -0.13690E-01 11880   0.399E+00    0.457E+00
DAV:  12    -0.187560513537E+03   -0.85677E-01   -0.90003E-02 11846   0.498E+00    0.430E+00
DAV:  13    -0.187618478513E+03   -0.57965E-01   -0.11763E-01 11864   0.321E+00    0.286E+00
DAV:  14    -0.187447101956E+03    0.17138E+00   -0.39829E-01 11712   0.828E+00    0.227E+00
DAV:  15    -0.187457024376E+03   -0.99224E-02   -0.87452E-02 11736   0.301E+00    0.210E+00
DAV:  16    -0.187457751952E+03   -0.72758E-03   -0.12918E-02 11870   0.112E+00    0.237E+00
DAV:  17    -0.187441903681E+03    0.15848E-01   -0.11440E-01 11808   0.477E+00    0.223E+00
DAV:  18    -0.187460348095E+03   -0.18444E-01   -0.11293E-01 11590   0.330E+00    0.225E+00
DAV:  19    -0.187461902891E+03   -0.15548E-02   -0.23961E-02 11832   0.176E+00    0.218E+00
DAV:  20    -0.187465609576E+03   -0.37067E-02   -0.69164E-03 11864   0.916E-01    0.238E+00
DAV:  21    -0.187465514932E+03    0.94644E-04   -0.34386E-03 11552   0.976E-01    0.263E+00
DAV:  22    -0.187461195708E+03    0.43192E-02   -0.19396E-03 11480   0.683E-01    0.283E+00
DAV:  23    -0.187457545231E+03    0.36505E-02   -0.23003E-03 11576   0.582E-01    0.309E+00
DAV:  24    -0.187457341970E+03    0.20326E-03   -0.83916E-04 11200   0.479E-01    0.282E+00
DAV:  25    -0.187452387276E+03    0.49547E-02   -0.52391E-03 11376   0.951E-01    0.202E+00
DAV:  26    -0.187449797395E+03    0.25899E-02   -0.76522E-03 11880   0.763E-01    0.146E+00
DAV:  27    -0.187446012754E+03    0.37846E-02   -0.45445E-03 11640   0.889E-01    0.117E+00
DAV:  28    -0.187444671778E+03    0.13410E-02   -0.35402E-03 10928   0.687E-01    0.942E-01
DAV:  29    -0.187443909679E+03    0.76210E-03   -0.24633E-03 11720   0.465E-01    0.682E-01
DAV:  30    -0.187443549713E+03    0.35997E-03   -0.25199E-03 10800   0.571E-01    0.391E-01
DAV:  31    -0.187443749269E+03   -0.19956E-03   -0.18730E-03 10496   0.456E-01    0.349E-01
DAV:  32    -0.187443744900E+03    0.43698E-05   -0.30741E-04  8902   0.161E-01    0.320E-01
DAV:  33    -0.187443742199E+03    0.27004E-05   -0.10702E-04  8120   0.118E-01    0.215E-01
DAV:  34    -0.187443738478E+03    0.37212E-05   -0.45003E-05  8566   0.855E-02    0.164E-01
DAV:  35    -0.187443713046E+03    0.25433E-04   -0.12646E-05  6936   0.703E-02    0.146E-01
DAV:  36    -0.187443685239E+03    0.27807E-04   -0.32127E-05  7584   0.680E-02    0.120E-01
DAV:  37    -0.187443660851E+03    0.24388E-04   -0.65601E-05  9024   0.903E-02    0.794E-02
DAV:  38    -0.187443663574E+03   -0.27234E-05   -0.28898E-05  7704   0.726E-02    0.448E-02
DAV:  39    -0.187443659681E+03    0.38933E-05   -0.15548E-05  6736   0.567E-02    0.361E-02
DAV:  40    -0.187443659916E+03   -0.23555E-06   -0.20702E-05  7184   0.484E-02
   1 F= -.18744366E+03 E0= -.18743854E+03  d E =-.102313E-01
  in kB      46.20567    46.20567    45.82907     0.00000     0.00000    -0.00000
  external pressure =       46.08 kB  Pullay stress =        0.00 kB

Si at 5 GPa, as DFT relaxed it:
Fd-3m (origin choice 1); a 5.351, b 5.351, c 5.351, α 90.0, β 90.0, γ 90.0
Si 8a 0.250 0.250 0.250
Si has 4 neighbours at 2.32 Å.

VASP's OSZICAR for Si at 5 GPa, and the stress from its OUTCAR, to which the script adds a correction for the finite basis (the Pulay stress):
       N       E                     dE             d eps       ncg     rms          rms(c)
DAV:   1    -0.173776992597E+02   -0.17378E+02   -0.32282E-01  3840   0.150E+00    0.253E+00
DAV:   2    -0.173783764922E+02   -0.67723E-03   -0.31459E-03  5040   0.167E-01    0.171E+00
DAV:   3    -0.173782309239E+02    0.14557E-03   -0.12449E-04  3936   0.361E-02    0.368E-01
DAV:   4    -0.173782673525E+02   -0.36429E-04   -0.31941E-06  4928   0.598E-03    0.258E-02
DAV:   5    -0.173782691469E+02   -0.17944E-05   -0.62454E-07  4432   0.235E-03    0.406E-03
DAV:   6    -0.173782692426E+02   -0.95712E-07   -0.24466E-08  3584   0.485E-04
   1 F= -.17378269E+02 E0= -.17378269E+02  d E =-.347890E-08
  in kB      48.90812    48.90812    48.90812     0.00000     0.00000     0.00000
  external pressure =       48.91 kB  Pullay stress =        0.00 kB
